# Charges and bonding: K2Ca2Ge3F18, polymorph S49

Calculated with VASP (r²SCAN+rVV10, r²SCAN and HSE06).

The nominal charges in K2Ca2Ge3F18 are K +1, Ca +2, Ge +4 and F -1.

Charges and bonding of K2Ca2Ge3F18 in polymorph S49
Structure: S49 (C2), 50 atoms
Method: Bader basins of the density in r²SCAN with rVV10, by critic2

Bader charges (e) and basin volumes (Å³), as each element's mean (± is the change with lighter settings and to HSE06, and at least 0.01)
K: +0.92 ± 0.01, nominal charge +1, volume 19.7
Ca: +1.73 ± 0.02, nominal charge +2, volume 11.7
Ge: +2.80 ± 0.02, nominal charge +4, volume 5.5, sites from +2.79 to +2.81
F: -0.76 ± 0.01, nominal charge -1, volume 14.9, sites from -0.78 to -0.74
Nominal charges are assumed with the formula, for every polymorph alike, and need not be this structure's oxidation states

Hirshfeld charges (e), as each element's mean
K +0.30, Ca +0.40, Ge +0.72, F -0.20

Least density on the line between neighbours (e/Å³), as a mean, with their mean distance and the ELF there
Ge–F: 0.86 at 1.80 Å, ELF 0.29
Ca–F: 0.22 at 2.35 Å, ELF 0.04
K–F: 0.09 at 2.77 Å, ELF 0.02
K–K: 0.01 at 4.06 Å, ELF 0.00

Range of the smooth density's electrostatic energy at the nuclei, among each element's sites (eV; not core levels: no exchange, correlation or one-centre terms)
K 0.12, Ca 0.38, Ge 0.22, F 0.87

Wall time and hardware
Rough PBE steps, only to start the orbitals (for the charges), in VASP at 600 eV, 50 atoms of S49 (C2), 8 k-points, 252 bands: 386 s on 16 CPU cores (Intel(R) Xeon(R) Processor)
r²SCAN+rVV10, self-consistent (for the charges), in VASP at 600 eV, 50 atoms of S49 (C2), 8 k-points, 252 bands: 704 s on 16 CPU cores (Intel(R) Xeon(R) Processor)
r²SCAN+rVV10, ELF of converged orbitals (for the charges), in VASP at 600 eV, 50 atoms of S49 (C2), 8 k-points, 252 bands: 16 s on 16 CPU cores (Intel(R) Xeon(R) Processor)
Rough PBE steps, only to start the orbitals (for the charges' error bars), in VASP at 500 eV, 50 atoms of S49 (C2), 8 k-points, 251 bands: 173 s on 16 CPU cores (AMD EPYC)
r²SCAN, self-consistent (for the charges' error bars), in VASP at 500 eV, 50 atoms of S49 (C2), 8 k-points, 251 bands: 188 s on 16 CPU cores (AMD EPYC)
HSE06, self-consistent from converged r²SCAN orbitals (for the charges' error bars), in VASP at 500 eV, 50 atoms of S49 (C2), 8 k-points, 216 bands: 8162 s on 16 CPU cores (AMD EPYC)
Bader basins in critic2, 50 atoms of S49 (C2), grid 144×144×144: 14.4 s with 16 CPU threads (Intel(R) Xeon(R) Processor)
Hirshfeld charges in critic2, 50 atoms of S49 (C2), grid 144×144×144: 46.6 s with 16 CPU threads (Intel(R) Xeon(R) Processor)
